# A shear to the peak of the stress for F2-1: K3AgSe2O6

Its self-consistent runs. A gap that is reported also takes in k-points off these meshes
| Program | Functional | Cutoff (eV) | Cell | Å³/atom | k-points | Energy (eV) | Band edges on its mesh (eV) | Pressure (GPa) | Largest force (eV/Å) |
| --- | --- | --- | --- | --- | --- | --- | --- | --- | --- |
| Our DFT code | r2scan+rvv10 | 500 | K9Ag3Se6O18 | 17.364 | 16 | −79773.88160 | 5.3912 8.6060 | −0.062 | 0.0012 |
| Our DFT code | r2scan+rvv10 | 500 | K9Ag3Se6O18 | 17.538 | 16 | −79773.86603 | 5.2715 8.4881 | −0.442 | 0.0010 |
| Our DFT code | r2scan+rvv10 | 500 | K9Ag3Se6O18 | 17.538 | 16 | −79773.86730 | 5.2914 8.4837 | −0.452 | 0.0019 |
| Our DFT code | r2scan+rvv10 | 500 | K9Ag3Se6O18 | 17.538 | 16 | −79773.87202 | 5.2695 8.4986 | −0.336 | 0.0009 |
| Our DFT code | r2scan+rvv10 | 500 | K9Ag3Se6O18 | 17.364 | 16 | −79773.87949 | 5.3906 8.5862 | −0.047 | 0.0006 |
| Our DFT code | r2scan+rvv10 | 500 | K9Ag3Se6O18 | 17.364 | 16 | −79773.87882 | 5.3915 8.5877 | −0.058 | 0.0018 |
| Our DFT code | r2scan+rvv10 | 500 | K9Ag3Se6O18 | 17.331 | 16 | −79773.88206 | 5.4149 8.6224 | 0.003 | 0.0009 |
| Our DFT code | r2scan+rvv10 | 500 | K9Ag3Se6O18 | 17.231 | 16 | −79773.83058 | 5.4653 8.6250 | 0.090 | 0.0020 |
| Our DFT code | r2scan+rvv10 | 500 | K9Ag3Se6O18 | 17.286 | 16 | −79773.83163 | 5.4266 8.5958 | −0.001 | 0.0026 |
| Our DFT code | r2scan+rvv10 | 500 | K9Ag3Se6O18 | 17.284 | 16 | −79773.83164 | 5.4283 8.5956 | 0.001 | 0.0012 |
| Our DFT code | r2scan+rvv10 | 500 | K9Ag3Se6O18 | 17.221 | 16 | −79773.66969 | 5.4333 8.5569 | 0.084 | 0.0007 |
| Our DFT code | r2scan+rvv10 | 500 | K9Ag3Se6O18 | 17.271 | 16 | −79773.67023 | 5.3971 8.5184 | 0.002 | 0.0014 |
| Our DFT code | r2scan+rvv10 | 500 | K9Ag3Se6O18 | 17.257 | 16 | −79773.40707 | 5.3524 8.4536 | 0.084 | 0.0017 |
| Our DFT code | r2scan+rvv10 | 500 | K9Ag3Se6O18 | 17.309 | 16 | −79773.40798 | 5.3129 8.4157 | −0.004 | 0.0021 |
| Our DFT code | r2scan+rvv10 | 500 | K9Ag3Se6O18 | 17.310 | 16 | −79773.40796 | 5.3115 8.4143 | 0.002 | 0.0010 |
| Our DFT code | r2scan+rvv10 | 500 | K9Ag3Se6O18 | 17.347 | 16 | −79773.03769 | 5.3905 8.3338 | −0.031 | 0.0014 |
| Our DFT code | r2scan+rvv10 | 500 | K9Ag3Se6O18 | 17.383 | 16 | −79773.03863 | 5.3871 8.3157 | −0.055 | 0.0019 |
| Our DFT code | r2scan+rvv10 | 500 | K9Ag3Se6O18 | 17.395 | 16 | −79773.02406 | 5.3882 8.3144 | 0.015 | 0.0019 |
| Our DFT code | r2scan+rvv10 | 500 | K9Ag3Se6O18 | 17.398 | 16 | −79773.02369 | 5.3872 8.3093 | 0.005 | 0.0019 |
| Our DFT code | r2scan+rvv10 | 500 | K9Ag3Se6O18 | 17.394 | 16 | −79773.02243 | 5.3907 8.3092 | 0.000 | 0.0015 |
| Our DFT code | r2scan+rvv10 | 500 | K9Ag3Se6O18 | 17.436 | 16 | −79772.55666 | 5.3500 8.3455 | 0.204 | 0.0006 |
| Our DFT code | r2scan+rvv10 | 500 | K9Ag3Se6O18 | 17.504 | 16 | −79772.64089 | 5.3443 8.2541 | −0.086 | 0.0008 |
| Our DFT code | r2scan+rvv10 | 500 | K9Ag3Se6O18 | 17.512 | 16 | −79772.62836 | 5.3276 8.2608 | −0.020 | 0.0020 |
| Our DFT code | r2scan+rvv10 | 500 | K9Ag3Se6O18 | 17.505 | 16 | −79772.62851 | 5.3327 8.2637 | −0.006 | 0.0016 |
| Our DFT code | r2scan+rvv10 | 500 | K9Ag3Se6O18 | 17.604 | 16 | −79772.15430 | 5.2922 8.2155 | 0.152 | 0.0020 |
| Our DFT code | r2scan+rvv10 | 500 | K9Ag3Se6O18 | 17.680 | 16 | −79772.17089 | 5.2507 8.1643 | 0.060 | 0.0014 |
| Our DFT code | r2scan+rvv10 | 500 | K9Ag3Se6O18 | 17.717 | 16 | −79772.17443 | 5.2277 8.1460 | −0.003 | 0.0011 |
| Our DFT code | r2scan+rvv10 | 500 | K9Ag3Se6O18 | 17.920 | 16 | −79771.74212 | 5.0919 7.9941 | 0.041 | 0.0005 |
| Our DFT code | r2scan+rvv10 | 500 | K9Ag3Se6O18 | 17.990 | 16 | −79771.74119 | 5.0457 7.9669 | −0.024 | 0.0017 |
| Our DFT code | r2scan+rvv10 | 500 | K9Ag3Se6O18 | 17.988 | 16 | −79771.74046 | 5.0480 7.9701 | −0.012 | 0.0015 |
| Our DFT code | r2scan+rvv10 | 500 | K9Ag3Se6O18 | 17.612 | 16 | −79772.40534 | 5.2836 8.2101 | −0.039 | 0.0009 |
| Our DFT code | r2scan+rvv10 | 500 | K9Ag3Se6O18 | 17.585 | 16 | −79772.40777 | 5.2998 8.2279 | −0.014 | 0.0010 |
| Our DFT code | r2scan+rvv10 | 500 | K9Ag3Se6O18 | 17.854 | 16 | −79771.95060 | 5.1420 8.0519 | 0.016 | 0.0009 |
| Our DFT code | r2scan+rvv10 | 500 | K9Ag3Se6O18 | 17.874 | 16 | −79771.94968 | 5.1283 8.0473 | −0.006 | 0.0021 |
| Our DFT code | r2scan+rvv10 | 500 | K9Ag3Se6O18 | 17.545 | 16 | −79772.52023 | 5.3167 8.2443 | −0.017 | 0.0019 |
| Our DFT code | r2scan+rvv10 | 500 | K9Ag3Se6O18 | 17.537 | 16 | −79772.52045 | 5.3214 8.2503 | −0.003 | 0.0013 |
